# A search for spin spirals for S7: CuBPbBr7

Its self-consistent runs, the preliminary ones and those for corrections included. Energies and band edges depend on the program, functional, cutoff and k-points. A gap that is reported also takes in k-points off these meshes
| Program | Functional | Cutoff (eV) | Cell | Å³/atom | k-points | Energy (eV) | Band edges on its mesh (eV) | Pressure (GPa) | Largest force (eV/Å) |
| --- | --- | --- | --- | --- | --- | --- | --- | --- | --- |
| Our DFT code | r2scan+rvv10 (spin) | 500 | Pb4Cu4B4Br28 | 30.325 | 22 | −153003.69992 | 2.4258 3.3899 | −0.099 | 0.0581 |
| Our DFT code | r2scan+rvv10 (spin) | 500 | Pb4Cu4B4Br28 | 30.325 | 21 | −153003.56989 | 2.6458 3.1754 | −0.054 | 0.0364 |
| Our DFT code | r2scan+rvv10 (spin) | 500 | Pb2Cu2B2Br14 | 30.325 | 36 | −76501.78584 | 2.6285 3.1801 | −0.055 | 0.0364 |
| Our DFT code | r2scan+rvv10 (spin) | 500 | Pb4Cu4B4Br28 | 30.325 | 21 | −153003.69938 | 2.4279 3.3863 | −0.099 | 0.0571 |
| Our DFT code | r2scan+rvv10 (spin) | 500 | Pb4Cu4B4Br28 | 30.325 | 21 | −153003.62715 | 2.7900 3.2423 | −0.049 | 0.0364 |
| Our DFT code | r2scan+rvv10 (spin) | 500 | Pb4Cu4B4Br28 | 30.325 | 21 | −153003.59933 | 2.7869 3.1814 | −0.052 | 0.0365 |
| Our DFT code | r2scan+rvv10 (spin) | 500 | Pb4Cu4B4Br28 | 30.325 | 20 | −153003.64394 | 2.6266 3.1914 | −0.072 | 0.0528 |
| Our DFT code | r2scan+rvv10 (spin) | 500 | Pb4Cu4B4Br28 | 30.325 | 22 | −153003.64433 | 2.6303 3.1915 | −0.073 | 0.0484 |
| Our DFT code | r2scan+rvv10 (spin) | 500 | Pb4Cu4B4Br28 | 30.325 | 21 | −153003.56989 | 2.6456 3.1751 | −0.054 | 0.0364 |
| Our DFT code | r2scan+rvv10 (spin) | 500 | Pb4Cu4B4Br28 | 30.325 | 21 | −153003.62715 | 2.7901 3.2421 | −0.049 | 0.0364 |
| Our DFT code | r2scan+rvv10 (spin) | 500 | Pb4Cu4B4Br28 | 30.325 | 25 | −153003.57177 | 2.6126 3.1782 | −0.055 | 0.0364 |
| Our DFT code | r2scan+rvv10 (spin) | 500 | Pb4Cu4B4Br28 | 30.325 | 22 | −153003.62836 | 2.8163 3.2422 | −0.049 | 0.0365 |
| Our DFT code | r2scan+rvv10 (spin) | 500 | Pb4Cu4B4Br28 | 30.325 | 21 | −153003.62830 | 2.8163 3.2400 | −0.049 | 0.0364 |
| Our DFT code | r2scan+rvv10 (spin) | 500 | Pb2Cu2B2Br14 | 30.325 | 36 | −76501.81414 | 2.8164 3.2440 | −0.049 | 0.0364 |
| Our DFT code | r2scan+rvv10 (spin) | 500 | Pb4Cu4B4Br28 | 30.325 | 21 | −153003.62831 | 2.8163 3.2437 | −0.049 | 0.0364 |
| Our DFT code | r2scan+rvv10 (spin) | 500 | Pb4Cu4B4Br28 | 30.325 | 21 | −153003.62829 | 2.8163 3.2417 | −0.049 | 0.0364 |
| Our DFT code | r2scan+rvv10 (spin) | 500 | Pb4Cu4B4Br28 | 30.325 | 20 | −153003.62836 | 2.8163 3.2405 | −0.049 | 0.0365 |
| Our DFT code | r2scan+rvv10 (spin) | 500 | Pb4Cu4B4Br28 | 30.325 | 22 | −153003.62837 | 2.8164 3.2421 | −0.049 | 0.0365 |
| Our DFT code | r2scan+rvv10 (spin) | 500 | Pb4Cu4B4Br28 | 30.325 | 25 | −153003.62837 | 2.8164 3.2428 | −0.049 | 0.0365 |
